# Charges and bonding: Ta5Sb4As5Se8N18, polymorph S41

Calculated with VASP (r²SCAN+rVV10, r²SCAN and HSE06).

The nominal charges in Ta5Sb4As5Se8N18 are Ta +5, Sb +5, As +5, Se -2 and N -3.

Charges and bonding of Ta5Sb4As5Se8N18 in polymorph S41
Structure: S41 (P1), 40 atoms
Method: Bader basins of the density in r²SCAN with rVV10, by critic2

Bader charges (e) and basin volumes (Å³), as each element's mean (± is the change with lighter settings and to HSE06, and at least 0.01)
Ta: +2.04 ± 0.02, nominal charge +5, volume 12.2, sites from +1.90 to +2.18
Sb: +0.67 ± 0.01, nominal charge +5, volume 31.3, sites from +0.39 to +0.94
As: -0.26 ± 0.01, nominal charge +5, volume 29.3, sites from -0.43 to -0.01
Se: -0.67 ± 0.01, nominal charge -2, volume 33.3, sites from -0.83 to -0.42
N: -0.35 ± 0.01, nominal charge -3, volume 18.3, sites from -1.63 to +0.03
Nominal charges are assumed with the formula, for every polymorph alike, and need not be this structure's oxidation states

Hirshfeld charges (e), as each element's mean
Ta +0.32, Sb +0.16, As 0.00, Se -0.13, N -0.07

Least density on the line between neighbours (e/Å³), as a mean, with their mean distance and the ELF there
N–N: 4.81 at 1.10 Å, ELF 0.87
Ta–N: 0.71 at 2.14 Å, ELF 0.32
As–Se: 0.63 at 2.35 Å, ELF 0.69
As–As: 0.53 at 2.48 Å, ELF 0.76
Sb–Se: 0.49 at 2.61 Å, ELF 0.61
Sb–As: 0.48 at 2.63 Å, ELF 0.71
Ta–Se: 0.44 at 2.67 Å, ELF 0.43
Ta–As: 0.36 at 2.76 Å, ELF 0.42

Range of the smooth density's electrostatic energy at the nuclei, among each element's sites (eV; not core levels: no exchange, correlation or one-centre terms)
Ta 0.80, Sb 1.23, As 0.64, Se 1.30, N 2.55

Wall time and hardware
Rough PBE steps, only to start the orbitals (for the charges), in VASP at 600 eV, 40 atoms of S41 (P1), 16 k-points, 206 bands: 1099 s on 16 CPU cores (Intel(R) Xeon(R) Processor)
r²SCAN+rVV10, self-consistent (for the charges), in VASP at 600 eV, 40 atoms of S41 (P1), 16 k-points, 206 bands: 1444 s on 16 CPU cores (Intel(R) Xeon(R) Processor)
r²SCAN+rVV10, ELF of converged orbitals (for the charges), in VASP at 600 eV, 40 atoms of S41 (P1), 16 k-points, 208 bands: 20 s on 16 CPU cores (Intel(R) Xeon(R) Processor)
Rough PBE steps, only to start the orbitals (for the charges' error bars), in VASP at 500 eV, 40 atoms of S41 (P1), 3 k-points, 205 bands: 106 s on 16 CPU cores (AMD EPYC)
r²SCAN, self-consistent (for the charges' error bars), in VASP at 500 eV, 40 atoms of S41 (P1), 3 k-points, 205 bands: 129 s on 16 CPU cores (AMD EPYC)
HSE06, self-consistent from converged r²SCAN orbitals (for the charges' error bars), in VASP at 500 eV, 40 atoms of S41 (P1), 3 k-points, 208 bands: 1472 s on 16 CPU cores (AMD EPYC)
Bader basins in critic2, 40 atoms of S41 (P1), grid 54×192×288: 9.8 s with 16 CPU threads (Intel(R) Xeon(R) Processor)
Hirshfeld charges in critic2, 40 atoms of S41 (P1), grid 54×192×288: 15.7 s with 16 CPU threads (Intel(R) Xeon(R) Processor)
